# Powder patterns and thermal motion: CaSm5Po4P3, polymorph F3

DFT here is VASP in r²SCAN+rVV10.

The nominal charges in CaSm5Po4P3 are Ca +2, Sm +3, Po -2 and P -3.

Conventional cell of polymorph F3 at 300 K, from DFT's static cell and PET-MAD's expansion by zero-point and thermal motion together
Polymorph F3's values are those of ordering F3-1 (P1, 52 atoms) alone. It stands for 100% of the weight at 300 K, which is its own and that of any other orderings that weren't calculated and are assigned to it. It is periodic, so disorder among the sites isn't included.
| Space group | a (Å) | b | c | α (°) | β | γ |
| --- | --- | --- | --- | --- | --- | --- |
| P1 | 7.414 | 8.472 | 26.361 | 99.0 | 98.0 | 90.3 |

Its highest X-ray peaks from 2θ = 3.1° to 70°, simulated for a wavelength of 1.5406 Å and lines 0.12° wide, each given by the reflection that adds the most at its top
| h k l | d (Å) | 2θ (°) | Peak's height (highest = 100) |
| --- | --- | --- | --- |
| 0 0 1 | 25.769 | 3.43 | 100 |
| 1 −2 3 | 3.468 | 25.67 | 27 |
| 1 2 3 | 3.094 | 28.83 | 52 |
| 1 −2 6 | 2.893 | 30.88 | 29 |
| 2 0 6 | 2.613 | 34.29 | 32 |
| 0 4 −2 | 2.118 | 42.66 | 28 |

Mean square displacements in F3 at 300 K, in PET-MAD (Å²)
| P | Ca | Sm | Po |
| --- | --- | --- | --- |
| 0.0097 | 0.0106 | 0.0107 | 0.0097 |

Limits and warnings
Texture, absorption, anomalous scattering and diffuse scattering are left out.
The peaks' angles have no error bar, since PET-MAD's relaxed structure is too far from DFT's for their lines to be compared.
Each ordering is periodic, so lines that come only from its order would be weaker, broader or absent in a disordered sample.
For these phonons DFT's structure of F3 was relaxed afresh in PET-MAD, which changed it by −9.6% in volume and up to 0.50 Å in an atom's place. Only the thermal motion and expansion come from the result, which can differ from the search's structure too.
In F3 41% of the rms force at 600 K isn't harmonic, so its values at that temperature and above are rough.
For Sm in F3 41% of the rms force isn't harmonic at 300 K, so that element's motion is rough from there.
No separate long-range electric term is added to the phonons, so the splitting of longitudinal from transverse optical modes is missing at Γ and rough near it.
No neutron scattering length is tabulated for Po in pymatgen, so there is no neutron pattern.

Potential
The potential here is PET-MAD (pet-mad-s v1.6.0), an open one that learned r²SCAN and covers these elements. It has no spin–orbit coupling, and no bar covers that. Po is given a mass of 208.98, and the heat and damage of radioactive decay are left out.
